# Thermal conductivity of the lattice: ScTl8FeBr12Cl2, polymorph S721

The nominal charges in ScTl8FeBr12Cl2 are Sc +3, Tl +1, Fe +3, Br -1 and Cl -1.

Thermal conductivity of the lattice of polymorph S721, from three-phonon and isotope scattering in the learned potential (phono3py, relaxation times, with the terms between branches)
| T (K) | Mean over directions (W/(m K)) | Share from coherence between branches |
| --- | --- | --- |
| 100 | 0.172 | 63% |
| 200 | 0.164 | 77% |
| 300 | 0.161 | 83% |
| 600 | 0.157 | 91% |
| 900 | 0.156 | 94% |

At 300 K, in W/(m K)
| Mean | Error bar | Along a | Along b | Along c | Mean with 30 nm grains |
| --- | --- | --- | --- | --- | --- |
| 0.161 | ±0.007 | 0.153 | 0.164 | 0.165 | 0.160 |

Sources of the error bar of S721, added in quadrature
| Source | Arithmetic | Change (W/(m K)) |
| --- | --- | --- |
| Mesh, carried on to an endless one | (0.161 − 0.159)/(∛(240/96) − 1) | 0.006 |
| Range of the constants | 0.162 − 0.159 | 0.003 |

Diffusivity κ/C and effusivity √(κC) of S721, from the mean conductivity and the harmonic heat capacity
| T (K) | κ (W/(m K)) | C (MJ/(m³ K)) | Diffusivity (mm²/s) | Effusivity (W √s/(m² K)) |
| --- | --- | --- | --- | --- |
| 100 | 0.172 | 1.13 | 0.152 | 440 |
| 300 | 0.161 | 1.30 | 0.124 | 460 |
| 600 | 0.157 | 1.32 | 0.119 | 460 |

The modes of S721 at 300 K, with medians weighted by the heat carried as particles
| Median frequency (THz) | Speed (km/s) | Lifetime (ps) | Mean free path (nm) |
| --- | --- | --- | --- |
| 1.5 | 0.50 | 0.82 | 0.35 |

Anharmonicity of S721
| T (K) | Width ÷ frequency, capped at 100%, mean by heat capacity | Heat capacity in overdamped modes | Anharmonic share of the rms force |
| --- | --- | --- | --- |
| 100 | 6.9% | 0.3% | 23% |
| 300 | 17.4% | 2.2% | 47% |
| 600 | 31.1% | 5.7% | 66% |

Limits and warnings
The bar is the mean's alone, and covers the mesh and the range of the third-order constants, but those constants weren't tested against DFT for S721. It doesn't cover the harmonic supercell's size, four-phonon scattering, the shift of frequencies with temperature or defects, which may matter more.
The formula for the coherence counts beating within one layer, chain or molecular unit as flow, even where no force joins that unit to the next. So it can overstate the conductivity across weak bonds, and with it the mean, which the bar doesn't cover.
In S721 the modes' widths at 300 K average 17% of their frequencies, counting none as over 100%, and modes wider than their frequency hold 2.2% of the heat capacity. The theory takes the widths to be small, so the value is far rougher than its bar.
With the force constants interpolated between the supercell's own wave vectors, S721 has imaginary modes down to 0.12i THz, which are left out of any sum that meets them. At q = (0, 0, −1/3) in the conventional cell's reciprocal axes, interpolation gives 0.12i THz, and a supercell that holds that wave vector gives 0.19 THz. So that mode is an artefact of the interpolation.
The potential has no spins, so magnetic order, its heat capacity and its coupling to the lattice are left out.
In S721 47% of the rms force at 300 K isn't harmonic, so its values at that temperature and above are rough.
No separate long-range electric term is added to the phonons, so the splitting of longitudinal from transverse optical modes is missing at Γ and rough near it.
The values are for a perfect crystal, and assume that the phase survives at each temperature.

Wall time and hardware
The test of anharmonicity, the third-order constants and phono3py's three runs, in the learned potential, for S721 (24 atoms in the cell): 534 s on one H100 and 20 CPU cores, both shared with up to five other calculations.




Further known sources of error: the Lorentzian lines, which overstate the terms between branches.